# Charges and bonding: SbWS4F, polymorph S7

Calculated with VASP (r²SCAN+rVV10, r²SCAN and HSE06).

The nominal charges in SbWS4F are Sb +3, W +6, S -2 and F -1.

Charges and bonding of SbWS4F in polymorph S7
Structure: S7 (P1), 42 atoms
Method: Bader basins of the density in r²SCAN with rVV10, by critic2

Bader charges (e) and basin volumes (Å³), as each element's mean (± is the change with lighter settings and to HSE06, and at least 0.01)
Sb: +1.56 ± 0.03, nominal charge +3, volume 23.8, sites from +1.24 to +2.15
W: +1.41 ± 0.01, nominal charge +6, volume 12.8
S: -0.56 ± 0.01, nominal charge -2, volume 25.4, sites from -0.83 to +0.01
F: -0.75 ± 0.01, nominal charge -1, volume 15.9
Nominal charges are assumed with the formula, for every polymorph alike, and need not be this structure's oxidation states

Hirshfeld charges (e), as each element's mean
Sb +0.42, W +0.12, S -0.08, F -0.24

Least density on the line between neighbours (e/Å³), as a mean, with their mean distance and the ELF there
S–S: 1.01 at 2.06 Å, ELF 0.81
Sb–F: 0.80 at 1.95 Å, ELF 0.31
W–S: 0.64 at 2.40 Å, ELF 0.46
Sb–S: 0.55 at 2.48 Å, ELF 0.56
W–W: 0.26 at 3.16 Å, ELF 0.35

Range of the smooth density's electrostatic energy at the nuclei, among each element's sites (eV; not core levels: no exchange, correlation or one-centre terms)
Sb 0.69, W 0.02, S 1.50, F 0.40

Wall time and hardware
Rough PBE steps, only to start the orbitals (for the charges), in VASP at 600 eV, 42 atoms of S7 (P1), 4 k-points, 220 bands: 384 s on 16 CPU cores (Intel(R) Xeon(R) Processor @ 2.80GHz)
r²SCAN+rVV10, self-consistent (for the charges), in VASP at 600 eV, 42 atoms of S7 (P1), 4 k-points, 220 bands: 520 s on 16 CPU cores (Intel(R) Xeon(R) Processor @ 2.80GHz)
r²SCAN+rVV10, ELF of converged orbitals (for the charges), in VASP at 600 eV, 42 atoms of S7 (P1), 4 k-points, 220 bands: 18 s on 16 CPU cores (Intel(R) Xeon(R) Processor @ 2.80GHz)
Rough PBE steps, only to start the orbitals (for the charges' error bars), in VASP at 500 eV, 42 atoms of S7 (P1), 4 k-points, 218 bands: 182 s on 16 CPU cores (AMD EPYC)
r²SCAN, self-consistent (for the charges' error bars), in VASP at 500 eV, 42 atoms of S7 (P1), 4 k-points, 218 bands: 182 s on 16 CPU cores (AMD EPYC)
HSE06, self-consistent from converged r²SCAN orbitals (for the charges' error bars), in VASP at 500 eV, 42 atoms of S7 (P1), 4 k-points, 220 bands: 2732 s on 16 CPU cores (AMD EPYC)
Bader basins in critic2, 42 atoms of S7 (P1), grid 80×144×270: 14.1 s with 16 CPU threads (Intel(R) Xeon(R) Processor @ 2.80GHz)
Hirshfeld charges in critic2, 42 atoms of S7 (P1), grid 80×144×270: 19.3 s with 16 CPU threads (Intel(R) Xeon(R) Processor @ 2.80GHz)
